# Thermal expansion and heat capacity: Na3Hg2HN6O19, polymorph S46

The nominal charges in Na3Hg2HN6O19 are Na +1, Hg +2, H +1, N +5 and O -2.

Thermal expansion and heat capacity of polymorph S46, from harmonic phonons in the learned potential
| At 300 K | Value | Error bar | The bar covers |
| --- | --- | --- | --- |
| Volume expansion, first order (10⁻⁶/K) | 113.3 | ±12.2 | supercell, mesh and strain; the two theories |
| Volume expansion, quasi-harmonic over volume (10⁻⁶/K) | 101.3 | ±12.6 | the two theories; the fit's range |
| Grüneisen parameter, αBV/Cv | 1.11 | ±0.12 | supercell, mesh and strain; the two theories |
| Cp (J/(K mol of atoms)) | 16.77 | ±0.16 | supercell, mesh and strain; the expansion's bar |
| Vibrational entropy (J/(K mol of atoms)) | 23.58 | ±0.01 | supercell, mesh and strain |
| Static bulk modulus (GPa) | 20.6 | ±0.1 | supercell, mesh and strain |
| Bulk modulus, quasi-harmonic over volume (GPa) | 18.6 | ±1.5 | the fit's range |
| Cp (J/(g K)) | 0.605 | ±0.006 | supercell, mesh and strain; the expansion's bar |
| Debye temperature of the hot limit, from the mean square frequency (K) | 1472 | not calculated | nothing |

Linear expansion of S46 at 300 K, to first order (10⁻⁶/K)
| Run | Along a | Along b | Along c | Least principal value | Middle | Greatest |
| --- | --- | --- | --- | --- | --- | --- |
| Main | 36.7 | 66.5 | 10.7 | 3.0 | 24.0 | 86.2 |
| Repeated with other settings | 41.1 | 54.9 | 12.6 | −1.5 | 40.8 | 71.6 |

Against temperature
| T (K) | Volume expansion, first order (10⁻⁶/K) | Volume expansion, quasi-harmonic over volume (10⁻⁶/K) | Cp, first order (J/(g K)) | Bulk modulus, quasi-harmonic over volume (GPa) |
| --- | --- | --- | --- | --- |
| 100 | 87.7 | 83.4 | 0.372 | 19.7 |
| 200 | 107.6 | 100.0 | 0.509 | 19.1 |
| 300 | 113.3 | 101.3 | 0.605 | 18.6 |

Sources of the error bar on the first-order volume expansion of S46, added in quadrature
| Source | Arithmetic | Change (10⁻⁶/K) |
| --- | --- | --- |
| supercell, mesh and strain | 110.85 − 113.27 | −2.42 |
| the two theories | 101.27 − 113.27 | −12.00 |

Limits and warnings
No bar covers anharmonicity beyond the quasi-harmonic level or the functional's error. Over all directions, the two runs' linear expansions of S46 differ by up to 58.8 × 10⁻⁶/K, or 71% of the range of the main run's principal values, so the anisotropy isn't resolved.
With the force constants interpolated between the supercell's own wave vectors, S46 has imaginary modes down to 0.23i THz, which are left out of any sum that meets them. At q = (1/2, 1/2, 1/2) in the conventional cell's reciprocal axes, interpolation gives 0.23i THz, and a supercell that holds that wave vector gives 0.12i THz. So the potential has a weak instability there, and values that hang on the lowest modes are unsure.
In S46 53% of the rms force at 300 K isn't harmonic, so its values at that temperature and above are rough.
For H in S46 63% of the rms force isn't harmonic at 100 K, so that element's motion is rough from there.
No separate long-range electric term is added to the phonons, so the splitting of longitudinal from transverse optical modes is missing at Γ and rough near it.
Values above room temperature assume that the phase survives.

Wall time and hardware
The relaxation and the phonons at rest, under strain and at each volume, with their tests, in the learned potential, for S46 (62 atoms in the cell): 183 s on one H100 and 20 CPU cores, both shared with up to five other calculations.


